# Optical properties: KRb3Ca6Au2F18, polymorph S5

The nominal charges in KRb3Ca6Au2F18 are K +1, Rb +1, Ca +2, Au +1 and F -1.

Optical properties of KRb3Ca6Au2F18 in polymorph S5
Structure: S5 (Pm), 60 atoms
Method: independent electrons in r²SCAN+rVV10, shifted by 1.15 eV to HSE06's gap
Left out: excitons, local fields (not in the ±; a field response has them), transitions that need a phonon, spin–orbit coupling in the spectrum, bands over 24 eV up
Probably not settled: the r²SCAN+rVV10 density, whose gap of 2.66 eV is probably too narrow (2.81 in r²SCAN), and so the shift too large; HSE06's gap doesn't rest on it
Not converged: absorption just above the edge, and so its onset
Not in the ±: HSE06's gap may not have fully settled, as a run with more cycles gives a slightly different one


VASP, diagonal of the static dielectric tensor before the shift (principal values and birefringence use the whole tensor)
     E(ev)        X           Y           Z
    0.000000    2.424617    2.524412    2.349860

VASP, HSE06's levels at the band edges (eV)
 k-point     6 :       0.5000    0.5000    0.0000
  band No.  band energies     occupation
    259       1.2131      2.00000
    260       1.3622      2.00000
    261       5.8147      0.00000
    262       6.1795      0.00000
 k-point     1 :       0.0000    0.0000    0.0000
  band No.  band energies     occupation
    259       0.6217      2.00000
    260       0.8435      2.00000
    261       5.1712      0.00000
    262       5.2250      0.00000

Direct transitions in r²SCAN+rVV10, with oscillator strengths f along x, y, z
lowest: 3.063 eV at (0.286, 0, 0), (Au d 76% and F p 13%) → (Au d 45%, F p 31% and Au s 11%), f = 0.0001, 0.0000, 0.0000
lowest with f ≥ 0.05: 3.221 eV at (0.286, 0, 0), (Au d 76% and F p 13%) → (Au d 44%, F p 29% and Au s 13%), f = 0.1595, 0.0093, 0.0623

First and highest prominent peaks of the mean ε₂ below 14 eV
5.34 eV: 0.98, Au d → Au d 27% and Au d → F p 23%
9.04 eV: 1.16, F p → Au d 26% and F p → F p 20%
12.40 eV: 2.36, F p → Ca d 57%

Colour of daylight after 10 µm (CIELAB)
after the shift: L* 100, a* 0, b* 0
with no shift: L* 100, a* 0, b* 0

Values (± is the change between k-meshes, and at least the last digit)
Gap in r²SCAN+rVV10 (eV): 2.66
Gap in HSE06 (eV): 3.81 ± 0.01
Least direct gap after the shift (eV): 4.21 ± 0.01
Gap in HSE06 with r²SCAN's spin–orbit change (eV): 3.64 ± 0.01
Mean electronic permittivity after the shift: 2.29 ± 0.01
Most that the missing bands could add to it, by the sum rule: 0.70
Mean permittivity with no shift: 2.43
Mean index at 589 nm: 1.532 ± 0.002
Birefringence at 589 nm without local fields: 0.053 ± 0.005
Abbe number: 35 ± 1
Energy at which absorption first reaches 1 per µm (eV): 4.26 ± 0.02
Absorption 0.5 eV above the least direct gap (1/µm): 3.7 ± 1.9
Exciton's radius in the hydrogen model (Å): 0.8 (under the model's least radius, 8; binding: no value)



Wall time and hardware
Rough PBE steps, only to start the orbitals (for the spectrum), in VASP at 600 eV, 60 atoms of S5 (Pm), 6 k-points, 316 bands: 488 s on 16 CPU cores (AMD EPYC)
r²SCAN+rVV10, self-consistent (for the spectrum), in VASP at 600 eV, 60 atoms of S5 (Pm), 6 k-points, 316 bands: 1395 s on 16 CPU cores (AMD EPYC)
r²SCAN+rVV10, dielectric function at the held density (for the spectrum), in VASP at 600 eV, 60 atoms of S5 (Pm), 3 k-points, 536 bands: 428 s on 16 CPU cores (AMD EPYC)
r²SCAN+rVV10, dielectric function at the held density (for the spectrum), in VASP at 600 eV, 60 atoms of S5 (Pm), 16 k-points, 544 bands: 1792 s on 16 CPU cores (AMD EPYC)
r²SCAN+rVV10, dipoles at single k-points at the held density (for the spectrum), in VASP at 600 eV, 60 atoms of S5 (Pm), 3 k-points, 336 bands: 471 s on 16 CPU cores (AMD EPYC)
Rough PBE steps, only to start the orbitals (for HSE06's gap), in VASP at 500 eV, 60 atoms of S5 (Pm), 6 k-points, 314 bands: 401 s on 16 CPU cores (AMD EPYC)
r²SCAN, self-consistent (for HSE06's gap), in VASP at 500 eV, 60 atoms of S5 (Pm), 6 k-points, 314 bands: 664 s on 16 CPU cores (AMD EPYC)
r²SCAN, continued with the band edges' points (for HSE06's gap), in VASP at 500 eV, 60 atoms of S5 (Pm), 7 k-points, 314 bands: 488 s on 16 CPU cores (AMD EPYC)
HSE06, self-consistent from converged r²SCAN orbitals (for HSE06's gap), in VASP at 500 eV, 60 atoms of S5 (Pm), 7 k-points, 272 bands: 5565 s on 16 CPU cores (AMD EPYC)
Rough PBE steps, only to start the orbitals (for the error bar of HSE06's gap), in VASP at 500 eV, 60 atoms of S5 (Pm), 2 k-points, 314 bands: 145 s on 16 CPU cores (AMD EPYC)
r²SCAN, self-consistent (for the error bar of HSE06's gap), in VASP at 500 eV, 60 atoms of S5 (Pm), 2 k-points, 314 bands: 230 s on 16 CPU cores (AMD EPYC)
r²SCAN, continued with the band edges' points (for the error bar of HSE06's gap), in VASP at 500 eV, 60 atoms of S5 (Pm), 3 k-points, 316 bands: 258 s on 16 CPU cores (AMD EPYC)
HSE06, self-consistent from converged r²SCAN orbitals (for the error bar of HSE06's gap), in VASP at 500 eV, 60 atoms of S5 (Pm), 3 k-points, 272 bands: 1452 s on 16 CPU cores (AMD EPYC)
Rough PBE steps, only to start the orbitals (for the spin–orbit change), in VASP at 500 eV, 60 atoms of S5 (Pm), 3 k-points, 316 bands: 186 s on 16 CPU cores (AMD EPYC)
r²SCAN, self-consistent (for the spin–orbit change), in VASP at 500 eV, 60 atoms of S5 (Pm), 3 k-points, 316 bands: 177 s on 16 CPU cores (AMD EPYC)
r²SCAN, continued with the band edges' points (for the spin–orbit change), in VASP at 500 eV, 60 atoms of S5 (Pm), 4 k-points, 314 bands: 227 s on 16 CPU cores (AMD EPYC)
Rough PBE steps, only to start the orbitals of spinors (for the spin–orbit change), in VASP at 500 eV, 60 atoms of S5 (Pm), 3 k-points, 628 bands: 651 s on 16 CPU cores (AMD EPYC)
r²SCAN with spin–orbit coupling, self-consistent (for the spin–orbit change), in VASP at 500 eV, 60 atoms of S5 (Pm), 3 k-points, 628 bands: 1436 s on 16 CPU cores (AMD EPYC)
r²SCAN with spin–orbit coupling, continued with the band edges' points (for the spin–orbit change), in VASP at 500 eV, 60 atoms of S5 (Pm), 4 k-points, 628 bands: 964 s on 16 CPU cores (AMD EPYC)

Further known sources of error: the limited number of empty bands.
